# A search under pressure: Be3V3Cu2IO12

DFT here is VASP in r²SCAN+rVV10.

P1 at 5 GPa, as DFT relaxed it:
P1; a 5.494, b 7.527, c 11.515, α 94.9, β 96.6, γ 111.4
Be 0.121 0.149 0.039
Be 0.263 0.359 0.218
Be 0.690 0.837 0.934
Be 0.612 0.148 0.041
Be 0.766 0.360 0.217
Be 0.189 0.843 0.933
V 0.285 0.607 0.769
V 0.596 0.438 0.445
V 0.807 0.938 0.235
V 0.767 0.575 0.772
V 0.136 0.523 0.442
V 0.307 0.939 0.230
Cu 0.558 0.537 0.025
Cu 0.809 0.864 0.516
Cu 0.063 0.543 0.029
Cu 0.783 0.155 0.823
I 0.515 0.032 0.617
I 0.091 0.111 0.677
O 0.707 0.531 0.627
O 0.468 0.771 0.204
O 0.300 0.301 0.462
O 0.484 0.652 0.451
O 0.309 0.057 0.988
O 0.128 0.114 0.187
O 0.387 0.717 0.964
O 0.630 0.781 0.790
O 0.560 0.418 0.285
O 0.243 0.383 0.077
O 0.462 0.441 0.818
O 0.868 0.994 0.375
O 0.218 0.548 0.626
O 0.965 0.772 0.204
O 0.825 0.329 0.464
O 0.994 0.683 0.452
O 0.808 0.063 0.978
O 0.640 0.114 0.187
O 0.885 0.716 0.964
O 0.123 0.777 0.790
O 0.068 0.435 0.285
O 0.744 0.383 0.077
O 0.960 0.433 0.817
O 0.368 0.993 0.368
Be has 4 O at 1.54–1.74 Å; V has 5 or 6 O at 1.56–2.19 Å, not counting any longer bonds; Cu has 4 or 5 I/O at 1.89–2.69 Å; V–V contacts of 2.74–2.82 Å; I–I contacts of 2.76–2.98 Å.

VASP's OSZICAR for P1 at 5 GPa, and the stress from its OUTCAR, to which the script adds a correction for the finite basis (the Pulay stress):
       N       E                     dE             d eps       ncg     rms          rms(c)
DAV:   1     0.686601976524E+04    0.68660E+04   -0.13805E+05 18352   0.200E+03
DAV:   2     0.100896823768E+04   -0.58571E+04   -0.55978E+04 23792   0.108E+03
DAV:   3    -0.355382773950E+03   -0.13644E+04   -0.12562E+04 32870   0.549E+02
DAV:   4    -0.607569435492E+03   -0.25219E+03   -0.23874E+03 33848   0.319E+02
DAV:   5    -0.641534158320E+03   -0.33965E+02   -0.33000E+02 34128   0.106E+02
DAV:   6    -0.646221741807E+03   -0.46876E+01   -0.45717E+01 33872   0.450E+01    0.695E+01
DAV:   7    -0.450809014899E+03    0.19541E+03   -0.11232E+02 30768   0.107E+02    0.503E+01
DAV:   8    -0.442427135621E+03    0.83819E+01   -0.90919E+01 32328   0.731E+01    0.487E+01
DAV:   9    -0.440661461074E+03    0.17657E+01   -0.54362E+01 29928   0.586E+01    0.401E+01
DAV:  10    -0.440840211153E+03   -0.17875E+00   -0.74279E+00 31976   0.301E+01    0.330E+01
DAV:  11    -0.438590220835E+03    0.22500E+01   -0.11320E+01 33664   0.238E+01    0.155E+01
DAV:  12    -0.438336824203E+03    0.25340E+00   -0.37245E+00 31280   0.223E+01    0.141E+01
DAV:  13    -0.438460398331E+03   -0.12357E+00   -0.27862E+00 29192   0.138E+01    0.118E+01
DAV:  14    -0.439015098461E+03   -0.55470E+00   -0.11309E+00 33352   0.869E+00    0.101E+01
DAV:  15    -0.439123884142E+03   -0.10879E+00   -0.39817E-01 30704   0.744E+00    0.721E+00
DAV:  16    -0.438962362746E+03    0.16152E+00   -0.43208E-01 31704   0.628E+00    0.471E+00
DAV:  17    -0.438885262189E+03    0.77101E-01   -0.22920E-01 31768   0.421E+00    0.298E+00
DAV:  18    -0.438822848970E+03    0.62413E-01   -0.92526E-02 29504   0.392E+00    0.192E+00
DAV:  19    -0.438793712211E+03    0.29137E-01   -0.29098E-02 31192   0.200E+00    0.158E+00
DAV:  20    -0.438765203053E+03    0.28509E-01   -0.43965E-02 32120   0.230E+00    0.103E+00
DAV:  21    -0.438750289166E+03    0.14914E-01   -0.20841E-02 32032   0.170E+00    0.726E-01
DAV:  22    -0.438743823646E+03    0.64655E-02   -0.20488E-02 32656   0.129E+00    0.438E-01
DAV:  23    -0.438740561077E+03    0.32626E-02   -0.87122E-03 31584   0.857E-01    0.361E-01
DAV:  24    -0.438740606638E+03   -0.45561E-04   -0.72878E-03 31872   0.662E-01    0.307E-01
DAV:  25    -0.438740847938E+03   -0.24130E-03   -0.11551E-03 26432   0.350E-01    0.276E-01
DAV:  26    -0.438740818555E+03    0.29382E-04   -0.17919E-04 24080   0.108E-01    0.229E-01
DAV:  27    -0.438739552773E+03    0.12658E-02   -0.11312E-03 30944   0.530E-01    0.156E-01
DAV:  28    -0.438739234464E+03    0.31831E-03   -0.89776E-04 30168   0.277E-01    0.780E-02
DAV:  29    -0.438739161488E+03    0.72976E-04   -0.56468E-04 30040   0.172E-01    0.624E-02
DAV:  30    -0.438739109752E+03    0.51736E-04   -0.62035E-05 20752   0.953E-02    0.535E-02
DAV:  31    -0.438739018731E+03    0.91021E-04   -0.15110E-05 13704   0.138E-01    0.402E-02
DAV:  32    -0.438739019132E+03   -0.40108E-06   -0.27026E-04 29144   0.750E-02    0.335E-02
DAV:  33    -0.438739020512E+03   -0.13802E-05   -0.32124E-05 13768   0.561E-02
   1 F= -.43873902E+03 E0= -.43873902E+03  d E =-.193110E-45  mag=     1.9990
  in kB      41.03892    41.25958    41.34961    -0.03902     0.08364    -0.04761
  external pressure =       41.22 kB  Pullay stress =        0.00 kB

P2 at 5 GPa, as DFT relaxed it:
P1; a 5.489, b 7.517, c 11.521, α 94.8, β 96.6, γ 111.3
Be 0.124 0.151 0.034
Be 0.266 0.361 0.213
Be 0.692 0.839 0.929
Be 0.616 0.150 0.037
Be 0.770 0.362 0.213
Be 0.195 0.846 0.929
V 0.279 0.591 0.766
V 0.601 0.441 0.440
V 0.812 0.939 0.230
V 0.779 0.596 0.765
V 0.141 0.526 0.438
V 0.311 0.940 0.226
Cu 0.562 0.539 0.021
Cu 0.811 0.867 0.510
Cu 0.065 0.545 0.024
Cu 0.777 0.157 0.818
I 0.515 0.033 0.613
I 0.090 0.111 0.674
O 0.716 0.543 0.621
O 0.473 0.773 0.199
O 0.306 0.305 0.459
O 0.487 0.655 0.445
O 0.313 0.060 0.983
O 0.132 0.115 0.181
O 0.389 0.718 0.959
O 0.633 0.784 0.785
O 0.563 0.419 0.280
O 0.246 0.385 0.072
O 0.471 0.443 0.813
O 0.874 0.998 0.370
O 0.221 0.549 0.622
O 0.970 0.773 0.200
O 0.828 0.331 0.461
O 0.997 0.685 0.447
O 0.811 0.066 0.973
O 0.643 0.116 0.182
O 0.889 0.719 0.960
O 0.129 0.780 0.786
O 0.071 0.435 0.281
O 0.748 0.386 0.073
O 0.960 0.435 0.811
O 0.373 0.995 0.363
Be has 4 O at 1.54–1.74 Å; V has 5 or 6 O at 1.56–2.18 Å, not counting any longer bonds; Cu has 4 or 5 I/O at 1.89–2.70 Å; V–V contacts of 2.73–2.82 Å; I–I contacts of 2.75–2.98 Å.

VASP's OSZICAR for P2 at 5 GPa, and the stress from its OUTCAR, to which the script adds a correction for the finite basis (the Pulay stress):
       N       E                     dE             d eps       ncg     rms          rms(c)
DAV:   1     0.678036948624E+04    0.67804E+04   -0.13881E+05 18320   0.199E+03
DAV:   2     0.947123976302E+03   -0.58332E+04   -0.55833E+04 23820   0.106E+03
DAV:   3    -0.376142808785E+03   -0.13233E+04   -0.12197E+04 32810   0.524E+02
DAV:   4    -0.613498013021E+03   -0.23736E+03   -0.22630E+03 34120   0.305E+02
DAV:   5    -0.642755154854E+03   -0.29257E+02   -0.28496E+02 34300   0.957E+01
DAV:   6    -0.646559637349E+03   -0.38045E+01   -0.37143E+01 33950   0.399E+01    0.696E+01
DAV:   7    -0.450951537725E+03    0.19561E+03   -0.11267E+02 30450   0.106E+02    0.499E+01
DAV:   8    -0.442761143762E+03    0.81904E+01   -0.11080E+02 32420   0.725E+01    0.501E+01
DAV:   9    -0.440774986051E+03    0.19862E+01   -0.12529E+02 30200   0.564E+01    0.402E+01
DAV:  10    -0.440876982918E+03   -0.10200E+00   -0.74403E+00 32230   0.290E+01    0.337E+01
DAV:  11    -0.438788481399E+03    0.20885E+01   -0.12719E+01 32590   0.210E+01    0.180E+01
DAV:  12    -0.438943630945E+03   -0.15515E+00   -0.10700E+01 32400   0.296E+01    0.194E+01
DAV:  13    -0.438329960986E+03    0.61367E+00   -0.42590E+00 27320   0.155E+01    0.118E+01
DAV:  14    -0.438388993300E+03   -0.59032E-01   -0.10140E+00 30060   0.944E+00    0.119E+01
DAV:  15    -0.438772034861E+03   -0.38304E+00   -0.53642E-01 33050   0.507E+00    0.107E+01
DAV:  16    -0.439103657722E+03   -0.33162E+00   -0.29473E-01 30080   0.775E+00    0.672E+00
DAV:  17    -0.438986036461E+03    0.11762E+00   -0.56979E-01 32480   0.692E+00    0.472E+00
DAV:  18    -0.438965295533E+03    0.20741E-01   -0.15687E-01 28350   0.497E+00    0.412E+00
DAV:  19    -0.438821003597E+03    0.14429E+00   -0.18264E-01 32020   0.630E+00    0.226E+00
DAV:  20    -0.438790096586E+03    0.30907E-01   -0.49996E-02 32820   0.208E+00    0.182E+00
DAV:  21    -0.438769952782E+03    0.20144E-01   -0.23459E-02 32310   0.132E+00    0.160E+00
DAV:  22    -0.438735886321E+03    0.34066E-01   -0.19110E-02 32850   0.208E+00    0.116E+00
DAV:  23    -0.438717647498E+03    0.18239E-01   -0.49396E-02 31840   0.224E+00    0.643E-01
DAV:  24    -0.438716220470E+03    0.14270E-02   -0.38234E-02 32430   0.119E+00    0.563E-01
DAV:  25    -0.438716725356E+03   -0.50489E-03   -0.40655E-03 27930   0.551E-01    0.563E-01
DAV:  26    -0.438715152153E+03    0.15732E-02   -0.11078E-03 28770   0.429E-01    0.430E-01
DAV:  27    -0.438712556599E+03    0.25956E-02   -0.34260E-03 29370   0.650E-01    0.271E-01
DAV:  28    -0.438711615520E+03    0.94108E-03   -0.31996E-03 32560   0.526E-01    0.175E-01
DAV:  29    -0.438711364610E+03    0.25091E-03   -0.14866E-03 30490   0.262E-01    0.136E-01
DAV:  30    -0.438711347756E+03    0.16854E-04   -0.54912E-04 29750   0.111E-01    0.113E-01
DAV:  31    -0.438711061925E+03    0.28583E-03   -0.12623E-04 22110   0.225E-01    0.783E-02
DAV:  32    -0.438710959358E+03    0.10257E-03   -0.29058E-04 27630   0.147E-01    0.702E-02
DAV:  33    -0.438710918779E+03    0.40579E-04   -0.11344E-04 23400   0.116E-01    0.559E-02
DAV:  34    -0.438710914511E+03    0.42683E-05   -0.10003E-04 23040   0.640E-02
   1 F= -.43871091E+03 E0= -.43871091E+03  d E =-.903304E-13  mag=     1.9988
  in kB      41.25701    41.35325    41.56729    -0.06246    -0.13725     0.05132
  external pressure =       41.39 kB  Pullay stress =        0.00 kB

P4 at 5 GPa, as DFT relaxed it:
P1; a 5.540, b 7.315, c 11.293, α 90.6, β 98.9, γ 100.8
Be 0.705 0.595 0.548
Be 0.598 0.323 0.439
Be 0.711 0.115 0.900
Be 0.206 0.595 0.551
Be 0.106 0.320 0.441
Be 0.210 0.111 0.905
V 0.223 0.028 0.282
V 0.076 0.925 0.652
V 0.886 0.619 0.281
V 0.729 0.998 0.334
V 0.576 0.889 0.693
V 0.369 0.615 0.282
Cu 0.542 0.911 0.077
Cu 0.920 0.284 0.679
Cu 0.973 0.290 0.090
Cu 0.422 0.284 0.680
I 0.003 0.555 0.921
I 0.520 0.581 0.953
O 0.304 0.440 0.188
O 0.644 0.548 0.392
O 0.660 0.380 0.579
O 0.476 0.073 0.206
O 0.828 0.841 0.778
O 0.990 0.689 0.588
O 0.635 0.763 0.213
O 0.665 0.157 0.764
O 0.978 0.115 0.966
O 0.979 0.894 0.382
O 0.817 0.003 0.586
O 0.311 0.223 0.390
O 0.818 0.441 0.187
O 0.145 0.545 0.395
O 0.163 0.379 0.581
O 0.960 0.085 0.203
O 0.330 0.839 0.769
O 0.491 0.690 0.588
O 0.145 0.766 0.212
O 0.170 0.161 0.769
O 0.476 0.082 0.961
O 0.477 0.894 0.390
O 0.312 0.008 0.581
O 0.814 0.226 0.397
Be has 3 or 4 O at 1.55–1.76 Å; V has 5 or 6 O at 1.61–2.15 Å, not counting any longer bonds; Cu has 4 or 5 I/O at 1.86–2.75 Å; V–V contacts of 2.68–2.86 Å; I–I contacts of 2.80 Å.

VASP's OSZICAR for P4 at 5 GPa, and the stress from its OUTCAR, to which the script adds a correction for the finite basis (the Pulay stress):
       N       E                     dE             d eps       ncg     rms          rms(c)
DAV:   1     0.655153777183E+04    0.65515E+04   -0.14106E+05 38265   0.198E+03
DAV:   2     0.828444102665E+03   -0.57231E+04   -0.54693E+04 50700   0.105E+03
DAV:   3    -0.425871084258E+03   -0.12543E+04   -0.11626E+04 66990   0.494E+02
DAV:   4    -0.626498307918E+03   -0.20063E+03   -0.19303E+03 71670   0.264E+02
DAV:   5    -0.646016824353E+03   -0.19519E+02   -0.19026E+02 70890   0.812E+01
DAV:   6    -0.648159476598E+03   -0.21427E+01   -0.20935E+01 71355   0.282E+01    0.694E+01
DAV:   7    -0.450793084204E+03    0.19737E+03   -0.11217E+02 63555   0.104E+02    0.459E+01
DAV:   8    -0.442856908676E+03    0.79362E+01   -0.10716E+02 69375   0.785E+01    0.400E+01
DAV:   9    -0.440600861225E+03    0.22560E+01   -0.58283E+01 62340   0.730E+01    0.368E+01
DAV:  10    -0.440279656808E+03    0.32120E+00   -0.58550E+00 66720   0.190E+01    0.292E+01
DAV:  11    -0.439922085738E+03    0.35757E+00   -0.73942E+00 66225   0.189E+01    0.171E+01
DAV:  12    -0.439490454789E+03    0.43163E+00   -0.68660E+00 69180   0.266E+01    0.954E+00
DAV:  13    -0.439077876889E+03    0.41258E+00   -0.12509E+00 69285   0.154E+01    0.712E+00
DAV:  14    -0.439216679030E+03   -0.13880E+00   -0.12851E+00 67830   0.851E+00    0.643E+00
DAV:  15    -0.439215256382E+03    0.14226E-02   -0.32387E-01 70830   0.518E+00    0.487E+00
DAV:  16    -0.439089832656E+03    0.12542E+00   -0.19265E-01 69450   0.560E+00    0.239E+00
DAV:  17    -0.439063122777E+03    0.26710E-01   -0.10304E-01 70245   0.311E+00    0.118E+00
DAV:  18    -0.439062162200E+03    0.96058E-03   -0.31139E-02 68145   0.148E+00    0.785E-01
DAV:  19    -0.439061334217E+03    0.82798E-03   -0.69061E-03 65280   0.916E-01    0.471E-01
DAV:  20    -0.439061402626E+03   -0.68409E-04   -0.62510E-03 69330   0.745E-01    0.237E-01
DAV:  21    -0.439061530728E+03   -0.12810E-03   -0.15479E-03 65460   0.316E-01    0.170E-01
DAV:  22    -0.439061596431E+03   -0.65703E-04   -0.57695E-04 68400   0.202E-01    0.105E-01
DAV:  23    -0.439061567564E+03    0.28867E-04   -0.21477E-04 61890   0.168E-01    0.619E-02
DAV:  24    -0.439061575254E+03   -0.76903E-05   -0.11564E-04 47355   0.123E-01
   1 F= -.43906158E+03 E0= -.43904981E+03  d E =-.235225E-01  mag=     2.2990
  in kB      41.63982    41.91833    41.94805     0.04973    -0.17739    -0.00567
  external pressure =       41.84 kB  Pullay stress =        0.00 kB

S1 at 5 GPa, as DFT relaxed it:
P42; a 7.685, b 7.685, c 8.975, α 90.0, β 90.0, γ 90.0
Be 4d 0.275 0.603 0.495
Be 2a 0.000 0.000 0.742
V 4d 0.772 0.108 0.994
V 2b 0.500 0.500 0.246
Cu 4d 0.886 0.707 0.834
I 2c 0.000 0.500 0.029
O 4d 0.850 0.910 0.343
O 4d 0.638 0.614 0.142
O 4d 0.766 0.598 0.487
O 4d 0.104 0.724 0.488
O 4d 0.657 0.617 0.847
O 4d 0.859 0.877 0.663
Be has 4 O at 1.58–1.62 Å; V has 4 O at 1.65–1.76 Å; Cu has 4 I/O at 1.90–2.52 Å.

VASP's OSZICAR for S1 at 5 GPa, and the stress from its OUTCAR, to which the script adds a correction for the finite basis (the Pulay stress):
       N       E                     dE             d eps       ncg     rms          rms(c)
DAV:   1     0.657668410017E+04    0.65767E+04   -0.13667E+05  5032   0.189E+03
DAV:   2     0.108154510438E+04   -0.54951E+04   -0.52135E+04  6688   0.105E+03
DAV:   3    -0.350383239027E+03   -0.14319E+04   -0.13288E+04  9232   0.590E+02
DAV:   4    -0.617565443865E+03   -0.26718E+03   -0.25565E+03  9304   0.324E+02
DAV:   5    -0.652004417962E+03   -0.34439E+02   -0.33654E+02  9312   0.104E+02
DAV:   6    -0.656770301104E+03   -0.47659E+01   -0.46714E+01  9296   0.441E+01    0.712E+01
DAV:   7    -0.452989529231E+03    0.20378E+03   -0.12012E+02  8504   0.111E+02    0.510E+01
DAV:   8    -0.441541104894E+03    0.11448E+02   -0.10262E+02  9024   0.826E+01    0.333E+01
DAV:   9    -0.442022422390E+03   -0.48132E+00   -0.16545E+01  7296   0.720E+01    0.324E+01
DAV:  10    -0.441442130617E+03    0.58029E+00   -0.37661E+00  8968   0.175E+01    0.181E+01
DAV:  11    -0.442467496924E+03   -0.10254E+01   -0.36882E+00  9216   0.244E+01    0.111E+01
DAV:  12    -0.441544482205E+03    0.92301E+00   -0.14530E+00  8160   0.233E+01    0.437E+00
DAV:  13    -0.441549165442E+03   -0.46832E-02   -0.25692E-01  8928   0.458E+00    0.273E+00
DAV:  14    -0.441546415868E+03    0.27496E-02   -0.56031E-02  8856   0.232E+00    0.138E+00
DAV:  15    -0.441550294088E+03   -0.38782E-02   -0.37145E-02  9152   0.123E+00    0.580E-01
DAV:  16    -0.441549628618E+03    0.66547E-03   -0.67340E-03  7864   0.852E-01    0.270E-01
DAV:  17    -0.441549257455E+03    0.37116E-03   -0.32097E-03  8912   0.425E-01    0.115E-01
DAV:  18    -0.441549334934E+03   -0.77478E-04   -0.27838E-04  8432   0.175E-01    0.771E-02
DAV:  19    -0.441549409689E+03   -0.74755E-04   -0.11704E-04  6480   0.937E-02    0.413E-02
DAV:  20    -0.441549410746E+03   -0.10566E-05   -0.11838E-05  4128   0.109E-01
   1 F= -.44154941E+03 E0= -.44154941E+03  d E =-.109617E-32  mag=     4.0000
  in kB      43.29402    43.29402    43.72339     0.00097     0.00000     0.00000
  external pressure =       43.44 kB  Pullay stress =        0.00 kB

I at 5 GPa, as DFT relaxed it:
Cmce; a 6.595, b 4.288, c 9.447, α 90.0, β 90.0, γ 90.0
I 8f 0.500 0.680 0.122
I–I contacts of 2.78 Å.

VASP's OSZICAR for I at 5 GPa, and the stress from its OUTCAR, to which the script adds a correction for the finite basis (the Pulay stress):
       N       E                     dE             d eps       ncg     rms          rms(c)
DAV:   1    -0.970073722418E+02   -0.97007E+02   -0.90103E-01  5456   0.443E+00    0.271E+00
DAV:   2    -0.970073183715E+02    0.53870E-04   -0.31158E-02  5920   0.750E-01    0.206E+00
DAV:   3    -0.970065024397E+02    0.81593E-03   -0.61363E-03  5736   0.367E-01    0.240E-01
DAV:   4    -0.970064403366E+02    0.62103E-04   -0.88858E-04  5808   0.119E-01    0.488E-02
DAV:   5    -0.970064402704E+02    0.66180E-07   -0.36234E-05  6120   0.254E-02    0.345E-02
DAV:   6    -0.970064455959E+02   -0.53255E-05   -0.12551E-05  5840   0.174E-02    0.113E-02
DAV:   7    -0.970064473410E+02   -0.17451E-05   -0.32010E-06  5392   0.696E-03    0.435E-03
DAV:   8    -0.970064472389E+02    0.10208E-06   -0.16722E-07  3408   0.197E-03
   1 F= -.97006447E+02 E0= -.97006447E+02  d E =-.611344E-10
  in kB      49.84054    48.98848    49.94034     0.00000     0.00000     0.00000
  external pressure =       49.59 kB  Pullay stress =        0.00 kB

CuI at 5 GPa, as DFT relaxed it:
P63mc; a 3.965, b 3.965, c 13.508, α 90.0, β 90.0, γ 120.0
Cu 2a 0.000 0.000 0.327
Cu 2b 0.667 0.333 0.423
I 2a 0.000 0.000 0.016
I 2b 0.667 0.333 0.234
Cu has 4 I at 2.55–2.61 Å.

VASP's OSZICAR for CuI at 5 GPa, and the stress from its OUTCAR, to which the script adds a correction for the finite basis (the Pulay stress):
       N       E                     dE             d eps       ncg     rms          rms(c)
DAV:   1    -0.140891449037E+03   -0.14089E+03   -0.32102E+00  2580   0.176E+01    0.589E+00
DAV:   2    -0.140715908962E+03    0.17554E+00   -0.30439E+00  2232   0.295E+01    0.413E+00
DAV:   3    -0.140629847277E+03    0.86062E-01   -0.45584E-01  2192   0.105E+01    0.129E+00
DAV:   4    -0.140632964857E+03   -0.31176E-02   -0.34167E-02  2876   0.192E+00    0.363E-01
DAV:   5    -0.140632346485E+03    0.61837E-03   -0.50833E-03  2316   0.160E+00    0.183E-01
DAV:   6    -0.140632317819E+03    0.28666E-04   -0.86140E-04  2288   0.631E-01    0.114E-01
DAV:   7    -0.140632333473E+03   -0.15654E-04   -0.14881E-04  2420   0.828E-02    0.656E-02
DAV:   8    -0.140632328213E+03    0.52602E-05   -0.40362E-05  2440   0.144E-01    0.175E-02
DAV:   9    -0.140632327764E+03    0.44838E-06   -0.19767E-05  2024   0.840E-02
   1 F= -.14063233E+03 E0= -.14063233E+03  d E =-.113154E-10
  in kB      46.96261    46.96261    48.13089     0.00000     0.00000     0.00000
  external pressure =       47.35 kB  Pullay stress =        0.00 kB

V2CuO6 at 5 GPa, as DFT relaxed it:
P-1; a 3.502, b 4.800, c 6.287, α 68.2, β 88.2, γ 70.1
V 2i 0.177 0.627 0.150
Cu 1b 0.000 0.000 0.500
O 2i 0.019 0.959 0.215
O 2i 0.299 0.314 0.399
O 2i 0.314 0.381 0.934
V has 5 O at 1.66–2.06 Å, not counting any longer bonds; Cu has 4 O at 1.87–2.02 Å.

VASP's OSZICAR for V2CuO6 at 5 GPa, and the stress from its OUTCAR, to which the script adds a correction for the finite basis (the Pulay stress):
       N       E                     dE             d eps       ncg     rms          rms(c)
DAV:   1     0.165354290538E+04    0.16535E+04   -0.38251E+04 19520   0.207E+03
DAV:   2     0.149475537881E+03   -0.15041E+04   -0.14386E+04 25106   0.109E+03
DAV:   3    -0.128321241304E+03   -0.27780E+03   -0.25994E+03 32507   0.464E+02
DAV:   4    -0.154170450824E+03   -0.25849E+02   -0.25154E+02 34608   0.175E+02
DAV:   5    -0.155173146544E+03   -0.10027E+01   -0.97962E+00 33288   0.297E+01
DAV:   6    -0.155227707146E+03   -0.54561E-01   -0.53674E-01 34168   0.771E+00    0.398E+01
DAV:   7    -0.995138342317E+02    0.55714E+02   -0.31803E+01 32000   0.112E+02    0.255E+01
DAV:   8    -0.982243485358E+02    0.12895E+01   -0.27123E+01 33712   0.965E+01    0.226E+01
DAV:   9    -0.964238506709E+02    0.18005E+01   -0.85447E+00 33680   0.791E+01    0.191E+01
DAV:  10    -0.964685675755E+02   -0.44717E-01   -0.11237E+00 34272   0.139E+01    0.132E+01
DAV:  11    -0.963491869989E+02    0.11938E+00   -0.18900E+00 32592   0.322E+01    0.613E+00
DAV:  12    -0.961959472530E+02    0.15324E+00   -0.64676E-01 32952   0.212E+01    0.252E+00
DAV:  13    -0.961952353891E+02    0.71186E-03   -0.50111E-02 33552   0.433E+00    0.210E+00
DAV:  14    -0.962021773848E+02   -0.69420E-02   -0.16733E-02 34928   0.243E+00    0.137E+00
DAV:  15    -0.961988078197E+02    0.33696E-02   -0.13187E-02 33128   0.143E+00    0.680E-01
DAV:  16    -0.961939877950E+02    0.48200E-02   -0.61990E-03 32416   0.195E+00    0.233E-01
DAV:  17    -0.961937555892E+02    0.23221E-03   -0.30827E-03 33552   0.115E+00    0.134E-01
DAV:  18    -0.961936222818E+02    0.13331E-03   -0.28157E-04 33216   0.330E-01    0.442E-02
DAV:  19    -0.961936151240E+02    0.71578E-05   -0.84489E-05 32592   0.146E-01    0.238E-02
DAV:  20    -0.961936174998E+02   -0.23758E-05   -0.59418E-06 11992   0.444E-02
   1 F= -.96193617E+02 E0= -.96193617E+02  d E =-.252631E-15  mag=     0.9998
  in kB      38.67666    38.64217    38.50672     0.22596    -0.11703    -0.17868
  external pressure =       38.61 kB  Pullay stress =        0.00 kB

BeO at 5 GPa, as DFT relaxed it:
P63mc; a 2.671, b 2.671, c 4.339, α 90.0, β 90.0, γ 120.0
Be 2b 0.333 0.667 0.500
O 2b 0.333 0.667 0.878
Be has 4 O at 1.63–1.64 Å.

VASP's OSZICAR for BeO at 5 GPa, and the stress from its OUTCAR, to which the script adds a correction for the finite basis (the Pulay stress):
       N       E                     dE             d eps       ncg     rms          rms(c)
DAV:   1    -0.322656216942E+02   -0.32266E+02   -0.95364E-01  2912   0.489E+00    0.640E-01
DAV:   2    -0.322577700237E+02    0.78517E-02   -0.34043E-02  4400   0.120E+00    0.294E-01
DAV:   3    -0.322577173860E+02    0.52638E-04   -0.15915E-03  3328   0.172E-01    0.171E-01
DAV:   4    -0.322578182021E+02   -0.10082E-03   -0.34639E-04  3760   0.192E-01    0.163E-02
DAV:   5    -0.322578209530E+02   -0.27508E-05   -0.11469E-05  3312   0.282E-02    0.582E-03
DAV:   6    -0.322578255154E+02   -0.45624E-05   -0.16085E-06  3856   0.900E-03    0.870E-04
DAV:   7    -0.322578255660E+02   -0.50662E-07   -0.18610E-08  2208   0.101E-03
   1 F= -.32257826E+02 E0= -.32257826E+02  d E =-.634149E-16
  in kB      48.27345    48.27345    48.50190     0.00000     0.00000     0.00000
  external pressure =       48.35 kB  Pullay stress =        0.00 kB
